# Phonons of Mg2Ge in DFT: MgGa2Ge20

Calculated with VASP (r²SCAN+rVV10) and phonopy.

## The displacements

| Run | Atom | Displacement (Å) | Energy above the undisplaced cell (meV) | Restoring force over displacement (eV/Å²) | Electronic steps |
| --- | --- | --- | --- | --- | --- |
| 1 | Mg 1 | 0.0063 −0.0000 −0.0190 | 1.45 | 4.696 | 11 |
| 2 | Ge 27 | 0.0063 −0.0000 −0.0190 | 1.92 | 7.064 | 12 |
| 3 | Mg 1 | −0.0063 0.0000 0.0190 | 1.44 | 4.696 | 9 |
| 4 | Ge 27 | −0.0063 0.0000 0.0190 | 1.92 | 7.062 | 10 |

## The run that the report quotes

```
DAV:   6    -0.293291856986E+03    0.50777E-04   -0.12646E-03  4008   0.279E-01    0.733E-02
DAV:   7    -0.293291856162E+03    0.82379E-06   -0.40299E-04  4200   0.172E-01    0.260E-02
DAV:   8    -0.293291862433E+03   -0.62708E-05   -0.44494E-05  3736   0.961E-02    0.156E-02
DAV:   9    -0.293291859920E+03    0.25137E-05   -0.15935E-05  3424   0.419E-02    0.853E-03
DAV:  10    -0.293291862407E+03   -0.24879E-05   -0.61248E-06  2424   0.434E-02    0.428E-03
DAV:  11    -0.293291860203E+03    0.22041E-05   -0.14366E-06  1704   0.245E-02    0.191E-03
DAV:  12    -0.293291860685E+03   -0.48171E-06   -0.44016E-07  1536   0.825E-03
   1 F= -.29329186E+03 E0= -.29329186E+03  d E =-.114819E-13
```

```
  FREE ENERGIE OF THE ION-ELECTRON SYSTEM (eV)
  ---------------------------------------------------
  free  energy   TOTEN  =      -293.29186069 eV

  energy  without entropy=     -293.29186069  energy(sigma->0) =     -293.29186069
 POSITION                                       TOTAL-FORCE (eV/Angst)
 -----------------------------------------------------------------------------------
     -1.58494     -1.58494     -1.58494        -0.004629     -0.006453     -0.010205
      1.58494     -7.92469     -4.75482         0.013358     -0.011891     -0.016307
     -7.92470     -1.58494     -1.58494        -0.003553      0.001081      0.000695
     -4.75482      1.58494     -7.92469        -0.004953      0.006728     -0.009870
     -4.75482     -4.75482     -1.58494         0.000015     -0.002357      0.001398
     -1.58494     -1.58494     -7.92470        -0.000855     -0.000422     -0.000570
     -1.58494     -7.92470     -1.58494         0.000019      0.001583      0.001847
     -1.58494     -4.75482      1.58494         0.000507     -0.000743     -0.001083
      1.58494     -1.58494     -4.75482         0.000336      0.000062      0.002485
     -7.92469     -4.75482      1.58494         0.014726      0.013320     -0.017116
     -4.75482     -1.58494     -4.75482         0.002773      0.001065      0.000291
     -4.75482      1.58494     -1.58494         0.000079      0.000876     -0.001132
     -1.58494     -4.75482     -4.75482         0.001907      0.000825      0.000915
     -4.75482     -4.75482     -4.75482        -0.004825     -0.006716     -0.010626
     -4.75482     -1.58494     -1.58494         0.001467      0.000437      0.000477
     -1.58494     -7.92470     -4.75482        -0.000315      0.000439     -0.001555
     -1.58494     -4.75482     -1.58494         0.002363      0.000627     -0.000127
      1.58494     -1.58494     -7.92470         0.013262      0.011708     -0.016664
     -7.92470     -4.75482     -1.58494        -0.000104     -0.000399      0.002100
     -4.75482     -1.58494     -7.92470         0.000046     -0.001132     -0.001524
     -4.75482      1.58494     -4.75482        -0.000365      0.001212      0.001449
     -4.75482     -4.75482      1.58494        -0.001262     -0.000833     -0.000949
     -1.58494     -1.58494     -4.75482        -0.000393     -0.002765      0.000983
     -1.58494     -7.92470      1.58494        -0.005591      0.006488     -0.010236
      1.58494     -4.75482     -4.75482        -0.003920      0.000671      0.000323
     -7.92470      1.58494     -1.58494         0.014041     -0.013475     -0.017552
      0.00632     -0.00000     -0.01897        -0.044309      0.000326      0.134150
     -6.33976     -3.16988     -3.16988         0.000259     -0.004274     -0.004076
     -6.33976     -0.00000     -0.00000         0.001796     -0.003188     -0.000098
     -3.16988     -6.33976     -3.16988        -0.002950     -0.001245     -0.003167
     -3.16988     -3.16988      0.00000         0.000835      0.002004      0.000995
     -0.00000     -0.00000     -6.33976         0.004887      0.000685     -0.005166
     -0.00000     -6.33976     -0.00000        -0.000779      0.004373     -0.005237
     -6.33976      0.00000     -6.33976        -0.000621      0.004278     -0.003121
     -6.33976     -6.33976      0.00000         0.007059      0.000848     -0.005252
     -3.16988     -3.16988     -6.33976         0.000460      0.002190      0.000587
     -3.16988     -0.00000     -3.16988        -0.003210     -0.000856     -0.002816
     -0.00000     -6.33976     -6.33976         0.001778     -0.001108      0.000048
     -0.00000     -3.16988     -3.16988         0.000661     -0.003970     -0.004294
 -----------------------------------------------------------------------------------
    total drift:                                0.000161      0.000115     -0.000058
```

## Frequencies at the wave vectors that the supercell holds, in THz

(0.385, 0.154, 0.462): 3.33 3.58 4.78 5.51 5.57 5.96 7.82 8.16 9.30

(0.077, 0.231, −0.308): 3.35 3.52 4.90 5.60 6.05 6.97 7.06 7.88 8.94

Further known sources of error: the phonons' missing dipole–dipole term.
